# Local structure and the atoms' vibrations: PoGeO3, polymorph S3

The nominal charges in PoGeO3 are Po +2, Ge +4 and O -2.

Local structure and the atoms' vibrations of polymorph S3: near contacts, from PET-MAD's harmonic phonons
| Pair | Contacts in the primitive cell | Mean length (Å) | Static variance (Å²) | Thermal σ² at 20 K (Å²) | At 300 K | Range of lengths (Å) | Range of σ² at 300 K |
| --- | --- | --- | --- | --- | --- | --- | --- |
| Ge–O | 48 | 1.753 | 0.0004 | 0.0018 | 0.0020 | 1.706 to 1.794 | 0.0018 to 0.0023 |
| Po–O | 28 | 2.236 | 0.0176 | 0.0029 | 0.0061 | 2.040 to 2.489 | 0.0024 to 0.0105 |

The atoms' vibrations in S3, where β is the reduced partition function ratio for a nominal isotope one unit heavier than the element's mean mass
| Element | Kinetic energy at 300 K (meV) | Mean force constant (N/m) | 1000 ln β per mass unit at 300 K | At 600 K |
| --- | --- | --- | --- | --- |
| O | 54.67 | 237 | 36.17 | 10.16 |
| Ge | 47.32 | 556 | 4.49 | 1.23 |
| Po | 39.85 | 184 | not calculated | not calculated |

Limits and warnings
The motion is harmonic, so the peaks are symmetric. These values have no error bar of their own. In a shaken cell the potential's harmonic forces are 0.96 times r²SCAN+rVV10's, and σ² goes as the inverse square root of that ratio when cold and as its inverse when hot.
For these phonons DFT's structure of S3 was relaxed afresh in PET-MAD, which changed it by −2.4% in volume and up to 0.42 Å in an atom's place. The phonons are those of the result, which can differ from the search's structure too.
No separate long-range electric term is added to the phonons, so the splitting of longitudinal from transverse optical modes is missing at Γ and rough near it.
No neutron scattering length is tabulated for Po in pymatgen, so no G(r) is given for neutrons.

Potential
The potential here is PET-MAD (pet-mad-s v1.6.0), an open one that learned r²SCAN and covers these elements. It has no spin–orbit coupling, and no bar covers that. Po is given a mass of 208.98, and the heat and damage of radioactive decay are left out.

Wall time and hardware
The phonons and the pair distributions, in PET-MAD, for S3 (60 atoms in the cell): 361 s on 60 CPU cores, of which the potential used 20.
